# Ordering by a cluster expansion and Monte Carlo: SrLi2ThO4

DFT here is VASP in r²SCAN+rVV10.

## The cells

The lattice of SrLi2ThO4 (F1), in its primitive cell (Å, degrees and fractional coordinates), with the shared sites' fillings Sr 0.5, Th 0.5
P2_1/c; a 5.889, b 6.209, c 5.924, α 90.0, β 102.0, γ 90.0
Sr/Th 0.202 0.569 0.311
Sr/Th 0.798 0.431 0.689
Sr/Th 0.202 0.931 0.811
Sr/Th 0.798 0.069 0.189
Li 0.651 0.639 0.158
Li 0.349 0.361 0.842
Li 0.651 0.861 0.658
Li 0.349 0.139 0.342
O 0.918 0.757 0.497
O 0.082 0.257 0.003
O 0.564 0.370 0.285
O 0.436 0.870 0.215
O 0.564 0.130 0.785
O 0.436 0.630 0.715
O 0.918 0.743 0.997
O 0.082 0.243 0.503

The last line of VASP's OSZICAR on the fine mesh, in eV for the primitive cell
F1-1, 16 atoms: 1 F= -.29720529E+03 E0= -.29720529E+03  d E =-.639979E-33
O2, 32 atoms: 1 F= -.59397485E+03 E0= -.59397485E+03  d E =-.855382E-22
O3, 32 atoms: 1 F= -.59397346E+03 E0= -.59397346E+03  d E =-.372521E-28
O4, 48 atoms: 1 F= -.89089380E+03 E0= -.89089380E+03  d E =-.789124E-24
O5, 32 atoms: 1 F= -.59381716E+03 E0= -.59381716E+03  d E =-.583798E-37
O6, 32 atoms: 1 F= -.59381431E+03 E0= -.59381431E+03  d E =-.889477E-45
O7, 32 atoms: 1 F= -.59376260E+03 E0= -.59376260E+03  d E =-.431878E-13
O8, 32 atoms: 1 F= -.59373617E+03 E0= -.59373617E+03  d E =-.825536E-23
O9, 32 atoms: 1 F= -.59371957E+03 E0= -.59371957E+03  d E =-.286315E-22
O10, 16 atoms: 1 F= -.29682900E+03 E0= -.29682900E+03  d E =-.990667E-37
O11, 32 atoms: 1 F= -.59360663E+03 E0= -.59360663E+03  d E =-.847595E-13
O12, 32 atoms: 1 F= -.59356455E+03 E0= -.59356455E+03  d E =-.193290E-28
O13, 32 atoms: 1 F= -.59348774E+03 E0= -.59348774E+03  d E =-.188667E-19
O14, 16 atoms: 1 F= -.29671271E+03 E0= -.29671271E+03  d E =-.247592E-12
F1-SQS, 64 atoms: 1 F= -.11866921E+04 E0= -.11866921E+04  d E =-.746682E-21

Orderings in DFT, in meV per atom from the lowest. Those without an earlier name are named O with their rank
| Ordering | Atoms | Space group | Volume (Å³/atom) | Gap in r²SCAN+rVV10 (eV) | DFT | Predicted with it left out |
| --- | --- | --- | --- | --- | --- | --- |
| F1-1 | 16 | P-1 | 12.86 | 4.551 | 0.00 | 4.27 |
| O2 | 32 | Pc | 12.63 | 4.703 | 13.62 | 14.96 |
| O3 | 32 | P1 | 12.75 | 4.659 | 13.66 | 11.95 |
| O4 | 48 | P1 | 12.79 | 4.598 | 15.04 | 16.10 |
| O5 | 32 | P1 | 12.70 | 4.556 | 18.54 | 16.86 |
| O6 | 32 | P1 | 12.79 | 4.602 | 18.63 | 18.92 |
| O7 | 32 | P1 | 12.74 | 4.602 | 20.25 | 18.91 |
| O8 | 32 | P1 | 12.74 | 4.489 | 21.08 | 21.26 |
| O9 | 32 | P-1 | 12.63 | 4.665 | 21.59 | 19.90 |
| O10 | 16 | Pc | 12.67 | 4.677 | 23.52 | 24.17 |
| O11 | 32 | P1 | 12.74 | 4.631 | 25.12 | 26.78 |
| O12 | 32 | P1 | 12.67 | 4.689 | 26.44 | 24.16 |
| O13 | 32 | P1 | 12.76 | 4.624 | 28.84 | 28.52 |
| O14 | 16 | P2_1 | 12.75 | 4.521 | 30.79 | 32.13 |
| F1-SQS | 64 | P1 | 12.69 | 4.390 | 33.27 | 36.12 |

## The lowest new orderings as DFT relaxed them

O2: a 5.801, b 6.190, c 11.526, α 90.0, β 102.4, γ 90.0
Sr 0.684 0.431 0.394
Sr 0.315 0.566 0.107
Th 0.196 0.068 0.404
Th 0.804 0.928 0.096
Li 0.891 0.357 0.189
Li 0.106 0.640 0.311
Li 0.304 0.146 0.160
Li 0.696 0.850 0.340
O 0.519 0.221 0.039
O 0.998 0.752 0.454
O 0.751 0.635 0.212
O 0.803 0.110 0.282
O 0.197 0.886 0.218
O 0.250 0.362 0.289
O 0.002 0.244 0.047
O 0.481 0.776 0.462
Th 0.696 0.429 0.904
Th 0.304 0.569 0.597
Sr 0.184 0.066 0.894
Sr 0.815 0.931 0.607
Li 0.804 0.350 0.660
Li 0.195 0.646 0.841
Li 0.392 0.141 0.689
Li 0.604 0.857 0.811
O 0.502 0.253 0.547
O 0.981 0.721 0.962
O 0.697 0.611 0.718
O 0.749 0.135 0.789
O 0.250 0.862 0.712
O 0.302 0.387 0.782
O 0.019 0.275 0.539
O 0.497 0.744 0.954
Energy 13.62 meV per atom.

O3: a 5.823, b 6.183, c 11.589, α 88.0, β 101.9, γ 90.0
Sr 0.203 0.573 0.158
Th 0.801 0.438 0.343
Sr 0.204 0.931 0.401
Th 0.795 0.062 0.100
Li 0.625 0.629 0.053
Li 0.371 0.351 0.447
Li 0.671 0.866 0.350
Li 0.325 0.153 0.155
O 0.896 0.761 0.246
O 0.086 0.236 0.006
O 0.582 0.363 0.146
O 0.434 0.887 0.101
O 0.592 0.141 0.397
O 0.458 0.611 0.370
O 0.895 0.754 0.496
O 0.059 0.234 0.250
Sr 0.199 0.578 0.655
Sr 0.796 0.431 0.838
Th 0.202 0.934 0.903
Th 0.801 0.061 0.599
Li 0.617 0.636 0.551
Li 0.339 0.361 0.917
Li 0.670 0.855 0.846
Li 0.330 0.153 0.649
O 0.922 0.789 0.753
O 0.073 0.269 0.503
O 0.574 0.359 0.626
O 0.451 0.886 0.608
O 0.565 0.123 0.905
O 0.431 0.637 0.877
O 0.912 0.769 0.997
O 0.098 0.219 0.755
Energy 13.66 meV per atom.

O5: a 5.804, b 6.180, c 11.602, α 90.1, β 102.4, γ 88.7
Th 0.689 0.425 0.401
Sr 0.307 0.567 0.097
Sr 0.199 0.063 0.400
Th 0.810 0.928 0.104
Li 0.818 0.362 0.164
Li 0.171 0.644 0.327
Li 0.319 0.148 0.175
Li 0.688 0.858 0.335
O 0.513 0.217 0.047
O 0.974 0.728 0.459
O 0.729 0.630 0.219
O 0.775 0.133 0.284
O 0.189 0.874 0.209
O 0.315 0.378 0.293
O 0.008 0.237 0.045
O 0.503 0.748 0.455
Sr 0.678 0.429 0.897
Sr 0.313 0.566 0.603
Th 0.200 0.066 0.902
Th 0.805 0.928 0.600
Li 0.874 0.358 0.684
Li 0.097 0.635 0.811
Li 0.299 0.149 0.661
Li 0.697 0.853 0.837
O 0.527 0.226 0.543
O 0.988 0.767 0.954
O 0.749 0.637 0.715
O 0.803 0.115 0.781
O 0.196 0.883 0.717
O 0.254 0.362 0.790
O 0.000 0.245 0.546
O 0.502 0.789 0.958
Energy 18.54 meV per atom.

O6: a 7.345, b 8.503, c 8.458, α 93.2, β 116.6, γ 114.7
Th 0.697 0.725 0.170
Th 0.301 0.767 0.329
Th 0.186 0.664 0.727
Sr 0.818 0.845 0.773
Li 0.808 0.063 0.413
Li 0.185 0.430 0.078
Li 0.421 0.950 0.080
Li 0.583 0.550 0.427
O 0.512 0.074 0.338
O 0.010 0.686 0.416
O 0.690 0.818 0.436
O 0.758 0.018 0.161
O 0.239 0.479 0.340
O 0.301 0.677 0.045
O 0.997 0.804 0.104
O 0.496 0.430 0.174
Th 0.694 0.236 0.666
Sr 0.301 0.262 0.838
Sr 0.185 0.152 0.221
Sr 0.803 0.341 0.260
Li 0.791 0.561 0.906
Li 0.208 0.956 0.589
Li 0.297 0.407 0.560
Li 0.688 0.081 0.939
O 0.503 0.604 0.836
O 0.971 0.175 0.896
O 0.716 0.330 0.940
O 0.800 0.541 0.674
O 0.230 0.941 0.830
O 0.309 0.183 0.548
O 0.009 0.345 0.594
O 0.482 0.916 0.652
Energy 18.63 meV per atom.

O7: a 5.814, b 8.478, c 8.481, α 93.3, β 98.9, γ 97.9
Sr 0.677 0.119 0.693
Th 0.298 0.883 0.319
Sr 0.178 0.935 0.859
Th 0.786 0.070 0.123
Li 0.802 0.848 0.487
Li 0.085 0.125 0.494
Li 0.392 0.758 0.630
Li 0.703 0.264 0.413
O 0.506 0.674 0.425
O 0.001 0.332 0.572
O 0.705 0.030 0.392
O 0.751 0.830 0.717
O 0.194 0.145 0.281
O 0.265 0.968 0.576
O 0.015 0.661 0.415
O 0.515 0.363 0.558
Sr 0.693 0.606 0.181
Sr 0.326 0.378 0.815
Th 0.208 0.433 0.369
Th 0.831 0.571 0.645
Li 0.919 0.379 0.009
Li 0.190 0.655 0.004
Li 0.287 0.227 0.084
Li 0.674 0.752 0.910
O 0.499 0.152 0.943
O 0.980 0.837 0.101
O 0.745 0.528 0.892
O 0.820 0.339 0.227
O 0.211 0.647 0.775
O 0.263 0.466 0.109
O 0.995 0.172 0.931
O 0.476 0.837 0.088
Energy 20.25 meV per atom.

O8: a 5.806, b 8.488, c 8.485, α 93.3, β 97.9, γ 99.0
Th 0.694 0.121 0.690
Th 0.281 0.880 0.319
Sr 0.172 0.925 0.856
Th 0.788 0.070 0.131
Li 0.788 0.838 0.483
Li 0.197 0.162 0.514
Li 0.410 0.760 0.621
Li 0.696 0.268 0.411
O 0.503 0.682 0.409
O 0.983 0.297 0.593
O 0.683 0.030 0.390
O 0.750 0.857 0.712
O 0.179 0.135 0.274
O 0.304 0.974 0.587
O 0.987 0.683 0.394
O 0.503 0.319 0.576
Th 0.680 0.606 0.179
Sr 0.321 0.382 0.814
Sr 0.198 0.437 0.381
Sr 0.836 0.564 0.646
Li 0.932 0.382 0.017
Li 0.180 0.648 0.996
Li 0.300 0.236 0.093
Li 0.600 0.740 0.876
O 0.509 0.141 0.926
O 0.965 0.836 0.103
O 0.752 0.537 0.926
O 0.782 0.347 0.219
O 0.259 0.656 0.778
O 0.287 0.471 0.101
O 0.995 0.174 0.929
O 0.476 0.827 0.092
Energy 21.08 meV per atom.

O9: a 5.858, b 8.389, c 8.473, α 95.0, β 98.9, γ 98.7
Th 0.203 0.944 0.384
Sr 0.808 0.069 0.642
Sr 0.190 0.374 0.433
Th 0.790 0.628 0.556
Li 0.664 0.915 0.272
Li 0.384 0.126 0.770
Li 0.655 0.258 0.408
Li 0.376 0.769 0.630
O 0.917 0.106 0.368
O 0.052 0.648 0.365
O 0.555 0.824 0.455
O 0.417 0.041 0.185
O 0.543 0.937 0.827
O 0.421 0.172 0.555
O 0.883 0.380 0.608
O 0.082 0.861 0.636
Sr 0.190 0.433 0.856
Th 0.796 0.558 0.115
Th 0.209 0.874 0.943
Sr 0.808 0.128 0.066
Li 0.615 0.376 0.729
Li 0.335 0.586 0.227
Li 0.623 0.734 0.868
Li 0.343 0.244 0.090
O 0.916 0.641 0.862
O 0.116 0.122 0.890
O 0.577 0.330 0.943
O 0.455 0.565 0.672
O 0.582 0.461 0.314
O 0.444 0.678 0.044
O 0.947 0.854 0.134
O 0.081 0.396 0.131
Energy 21.59 meV per atom.

O10: a 5.815, b 5.777, c 6.163, α 90.0, β 90.0, γ 101.7
Th 0.199 0.303 0.690
Sr 0.795 0.695 0.828
Th 0.199 0.803 0.310
Sr 0.795 0.195 0.172
Li 0.669 0.192 0.593
Li 0.347 0.831 0.881
Li 0.669 0.692 0.407
Li 0.347 0.331 0.119
O 0.924 0.487 0.485
O 0.105 0.012 0.996
O 0.549 0.277 0.858
O 0.408 0.196 0.392
O 0.549 0.777 0.142
O 0.408 0.696 0.608
O 0.924 0.987 0.515
O 0.105 0.512 0.004
Energy 23.52 meV per atom.

O11: a 6.184, b 7.305, c 9.030, α 89.6, β 88.7, γ 91.7
Th 0.563 0.248 0.946
Th 0.436 0.749 0.050
Th 0.941 0.511 0.690
Sr 0.079 0.479 0.306
Li 0.650 0.433 0.236
Li 0.373 0.570 0.757
Li 0.864 0.609 0.016
Li 0.137 0.382 0.991
O 0.729 0.696 0.208
O 0.289 0.039 0.042
O 0.385 0.433 0.123
O 0.860 0.337 0.087
O 0.130 0.657 0.902
O 0.641 0.564 0.859
O 0.710 0.953 0.953
O 0.255 0.311 0.800
Th 0.559 0.758 0.452
Sr 0.428 0.244 0.551
Sr 0.930 0.006 0.188
Sr 0.076 0.999 0.806
Li 0.656 0.934 0.737
Li 0.350 0.066 0.269
Li 0.846 0.163 0.490
Li 0.125 0.897 0.489
O 0.773 0.216 0.718
O 0.258 0.552 0.548
O 0.389 0.915 0.641
O 0.865 0.811 0.608
O 0.119 0.153 0.401
O 0.625 0.052 0.364
O 0.743 0.466 0.472
O 0.269 0.791 0.285
Energy 25.12 meV per atom.

O12: a 7.250, b 8.507, c 8.495, α 93.1, β 116.4, γ 115.1
Th 0.685 0.719 0.160
Th 0.305 0.769 0.333
Sr 0.185 0.658 0.722
Sr 0.825 0.843 0.767
Li 0.838 0.068 0.422
Li 0.115 0.431 0.060
Li 0.366 0.931 0.066
Li 0.599 0.557 0.429
O 0.500 0.084 0.330
O 0.999 0.685 0.391
O 0.695 0.819 0.434
O 0.791 0.031 0.171
O 0.235 0.464 0.339
O 0.297 0.678 0.060
O 0.020 0.842 0.107
O 0.489 0.415 0.182
Th 0.708 0.238 0.668
Sr 0.312 0.267 0.843
Th 0.188 0.165 0.222
Sr 0.807 0.340 0.270
Li 0.797 0.563 0.902
Li 0.201 0.945 0.589
Li 0.331 0.421 0.578
Li 0.618 0.060 0.925
O 0.526 0.599 0.849
O 0.994 0.172 0.923
O 0.750 0.342 0.951
O 0.764 0.523 0.660
O 0.259 0.966 0.839
O 0.295 0.173 0.527
O 0.000 0.313 0.594
O 0.496 0.925 0.644
Energy 26.44 meV per atom.

O13: a 7.328, b 8.475, c 8.475, α 93.1, β 115.2, γ 116.2
Sr 0.701 0.735 0.161
Th 0.316 0.774 0.339
Th 0.193 0.666 0.737
Sr 0.802 0.835 0.775
Li 0.834 0.057 0.423
Li 0.187 0.431 0.081
Li 0.309 0.924 0.060
Li 0.698 0.594 0.444
O 0.518 0.083 0.326
O 0.991 0.657 0.418
O 0.687 0.819 0.446
O 0.783 0.060 0.166
O 0.193 0.463 0.316
O 0.268 0.666 0.037
O 0.031 0.819 0.107
O 0.490 0.398 0.162
Sr 0.688 0.234 0.658
Th 0.303 0.268 0.834
Sr 0.190 0.157 0.232
Th 0.795 0.327 0.262
Li 0.878 0.572 0.936
Li 0.182 0.941 0.579
Li 0.304 0.419 0.549
Li 0.695 0.089 0.930
O 0.479 0.578 0.821
O 0.998 0.183 0.898
O 0.697 0.327 0.961
O 0.818 0.558 0.681
O 0.220 0.962 0.827
O 0.267 0.174 0.554
O 0.012 0.344 0.577
O 0.463 0.896 0.660
Energy 28.84 meV per atom.

O14: a 5.820, b 5.859, c 6.125, α 90.0, β 90.0, γ 102.4
Th 0.796 0.690 0.428
Sr 0.197 0.302 0.567
Sr 0.805 0.200 0.067
Th 0.205 0.812 0.928
Li 0.331 0.812 0.365
Li 0.658 0.186 0.649
Li 0.344 0.315 0.148
Li 0.670 0.690 0.865
O 0.087 0.534 0.233
O 0.914 0.968 0.733
O 0.438 0.723 0.637
O 0.564 0.779 0.137
O 0.416 0.184 0.878
O 0.586 0.318 0.378
O 0.095 0.998 0.251
O 0.907 0.504 0.751
Energy 30.79 meV per atom.

## Every temperature

Canonical Monte Carlo (mchammer), cooling 16 boxes of 12×6×6 cells with 1728 shared sites, for about 78 kept sweeps at each temperature. Energies are from the lowest ordering in DFT, and ± is the standard error over the boxes. Vibrations are left out. The random limit has 41.52 meV per atom (± 3.02 over refits, in its height over the lowest ordering's fitted energy), and an entropy of 0.1733 k per atom, from which the rest is integrated. Its error grows on cooling, and can take it below zero
| T (K) | Energy (meV/atom) | Heat capacity (k per shared site) | Entropy (k/atom) | Free energy (meV/atom) |
| --- | --- | --- | --- | --- |
| 40000 | 39.48 ± 0.03 | 0.003 ± 0.000 | 0.1730 | −556.81 |
| 16000 | 36.59 ± 0.03 | 0.012 ± 0.001 | 0.1715 | −199.90 |
| 9000 | 34.09 ± 0.03 | 0.024 ± 0.001 | 0.1690 | −96.98 |
| 6000 | 31.99 ± 0.02 | 0.044 ± 0.002 | 0.1656 | −53.64 |
| 4000 | 29.38 ± 0.02 | 0.081 ± 0.004 | 0.1593 | −25.53 |
| 3000 | 26.80 ± 0.02 | 0.171 ± 0.007 | 0.1506 | −12.13 |
| 2611 | 24.84 ± 0.04 | 0.353 ± 0.019 | 0.1424 | −7.21 |
| 2511 | 24.03 ± 0.05 | 0.424 ± 0.017 | 0.1387 | −5.99 |
| 2400 | 22.83 ± 0.07 | 0.597 ± 0.038 | 0.1331 | −4.69 |
| 2310 | 21.07 ± 0.09 | 0.806 ± 0.042 | 0.1244 | −3.70 |
| 2210 | 19.00 ± 0.07 | 0.867 ± 0.046 | 0.1138 | −2.67 |
| 2109 | 16.99 ± 0.05 | 0.706 ± 0.032 | 0.1030 | −1.72 |
| 2000 | 15.34 ± 0.06 | 0.677 ± 0.040 | 0.0937 | −0.80 |
| 1908 | 13.99 ± 0.04 | 0.563 ± 0.020 | 0.0856 | −0.09 |
| 1808 | 12.81 ± 0.02 | 0.477 ± 0.024 | 0.0782 | 0.62 |
| 1700 | 11.59 ± 0.03 | 0.425 ± 0.025 | 0.0701 | 1.31 |
| 1607 | 10.81 ± 0.03 | 0.359 ± 0.018 | 0.0647 | 1.85 |
| 1450 | 9.61 ± 0.03 | 0.292 ± 0.025 | 0.0556 | 2.67 |
| 1200 | 8.36 ± 0.02 | 0.163 ± 0.012 | 0.0445 | 3.76 |
| 1050 | 7.85 ± 0.02 | 0.118 ± 0.013 | 0.0392 | 4.30 |
| 900 | 7.47 ± 0.02 | 0.072 ± 0.007 | 0.0347 | 4.78 |
| 780 | 7.25 ± 0.01 | 0.077 ± 0.011 | 0.0316 | 5.12 |
| 680 | 7.09 ± 0.01 | 0.049 ± 0.006 | 0.0290 | 5.39 |
| 600 | 7.00 ± 0.01 | 0.045 ± 0.005 | 0.0274 | 5.58 |
| 520 | 6.89 ± 0.01 | 0.029 ± 0.004 | 0.0251 | 5.76 |
| 450 | 6.82 ± 0.01 | 0.036 ± 0.004 | 0.0234 | 5.91 |
| 390 | 6.74 ± 0.01 | 0.032 ± 0.007 | 0.0213 | 6.03 |
| 340 | 6.70 ± 0.01 | 0.027 ± 0.006 | 0.0200 | 6.11 |
| 300 | 6.66 ± 0.01 | 0.022 ± 0.005 | 0.0184 | 6.18 |
| 260 | 6.62 ± 0.01 | 0.018 ± 0.004 | 0.0167 | 6.24 |
| 225 | 6.59 ± 0.01 | 0.013 ± 0.002 | 0.0152 | 6.29 |
| 195 | 6.56 ± 0.01 | 0.008 ± 0.002 | 0.0139 | 6.33 |
| 170 | 6.55 ± 0.01 | 0.008 ± 0.002 | 0.0129 | 6.36 |
| 145 | 6.53 ± 0.01 | 0.006 ± 0.002 | 0.0117 | 6.38 |
| 125 | 6.52 ± 0.01 | 0.002 ± 0.001 | 0.0109 | 6.40 |
| 105 | 6.52 ± 0.01 | 0.004 ± 0.002 | 0.0106 | 6.42 |
| 90 | 6.51 ± 0.01 | 0.003 ± 0.001 | 0.0097 | 6.43 |
| 75 | 6.51 ± 0.00 | 0.001 ± 0.000 | 0.0092 | 6.45 |
| 62 | 6.50 ± 0.00 | 0.007 ± 0.004 | 0.0084 | 6.46 |
| 50 | 6.50 ± 0.00 | 0.004 ± 0.001 | 0.0072 | 6.47 |
| 40 | 6.49 ± 0.00 | 0.008 ± 0.003 | 0.0062 | 6.47 |

Order of Sr/Th in those boxes. α is the Warren–Cowley parameter of a shell, with its number of neighbours: negative where unlike neighbours are commoner than by chance. The strongest wave's share of the occupations' variance, and the correlation beyond a quarter of the box along each axis (a root mean square), are near 0 without long-range order
| T (K) | α at 3.69 Å (1) | α at 3.72 Å (2) | α at 3.84 Å (1) | α at 3.89 Å (2) | α at 4.04 Å (1) | Strongest wave | Far along a | Far along b | Far along c |
| --- | --- | --- | --- | --- | --- | --- | --- | --- | --- |
| 40000 | −0.019 | −0.022 | −0.022 | −0.023 | −0.014 | 0.014 | 0.03 | 0.03 | 0.03 |
| 16000 | −0.036 | −0.046 | −0.045 | −0.046 | −0.010 | 0.014 | 0.03 | 0.02 | 0.03 |
| 9000 | −0.055 | −0.071 | −0.062 | −0.078 | −0.015 | 0.014 | 0.03 | 0.03 | 0.03 |
| 6000 | −0.066 | −0.099 | −0.071 | −0.104 | −0.001 | 0.014 | 0.03 | 0.03 | 0.03 |
| 4000 | −0.059 | −0.142 | −0.070 | −0.147 | 0.025 | 0.016 | 0.03 | 0.03 | 0.03 |
| 3000 | −0.027 | −0.196 | −0.044 | −0.203 | 0.075 | 0.023 | 0.03 | 0.03 | 0.04 |
| 2611 | 0.015 | −0.246 | 0.004 | −0.250 | 0.119 | 0.040 | 0.04 | 0.05 | 0.06 |
| 2511 | 0.037 | −0.268 | 0.024 | −0.272 | 0.139 | 0.053 | 0.05 | 0.06 | 0.08 |
| 2400 | 0.072 | −0.305 | 0.061 | −0.303 | 0.171 | 0.079 | 0.07 | 0.08 | 0.12 |
| 2310 | 0.123 | −0.358 | 0.113 | −0.345 | 0.210 | 0.151 | 0.13 | 0.14 | 0.19 |
| 2210 | 0.188 | −0.421 | 0.179 | −0.398 | 0.262 | 0.240 | 0.22 | 0.20 | 0.28 |
| 2109 | 0.249 | −0.484 | 0.240 | −0.447 | 0.309 | 0.332 | 0.31 | 0.28 | 0.36 |
| 2000 | 0.297 | −0.536 | 0.292 | −0.488 | 0.348 | 0.395 | 0.38 | 0.33 | 0.43 |
| 1908 | 0.338 | −0.581 | 0.332 | −0.520 | 0.382 | 0.455 | 0.44 | 0.37 | 0.49 |
| 1808 | 0.372 | −0.618 | 0.366 | −0.549 | 0.408 | 0.500 | 0.49 | 0.41 | 0.53 |
| 1700 | 0.405 | −0.657 | 0.402 | −0.577 | 0.437 | 0.547 | 0.54 | 0.45 | 0.58 |
| 1607 | 0.428 | −0.684 | 0.425 | −0.595 | 0.456 | 0.579 | 0.58 | 0.47 | 0.62 |
| 1450 | 0.464 | −0.728 | 0.461 | −0.621 | 0.486 | 0.622 | 0.63 | 0.50 | 0.67 |
| 1200 | 0.503 | −0.779 | 0.502 | −0.647 | 0.517 | 0.664 | 0.69 | 0.52 | 0.72 |
| 1050 | 0.520 | −0.802 | 0.521 | −0.656 | 0.532 | 0.686 | 0.71 | 0.54 | 0.75 |
| 900 | 0.537 | −0.825 | 0.538 | −0.661 | 0.543 | 0.691 | 0.72 | 0.54 | 0.77 |
| 780 | 0.546 | −0.836 | 0.545 | −0.664 | 0.550 | 0.696 | 0.73 | 0.53 | 0.79 |
| 680 | 0.553 | −0.849 | 0.553 | −0.666 | 0.555 | 0.712 | 0.75 | 0.55 | 0.80 |
| 600 | 0.556 | −0.855 | 0.557 | −0.666 | 0.558 | 0.710 | 0.76 | 0.55 | 0.80 |
| 520 | 0.556 | −0.860 | 0.556 | −0.666 | 0.557 | 0.724 | 0.77 | 0.57 | 0.81 |
| 450 | 0.560 | −0.868 | 0.560 | −0.666 | 0.561 | 0.728 | 0.77 | 0.57 | 0.82 |
| 390 | 0.559 | −0.870 | 0.559 | −0.667 | 0.559 | 0.731 | 0.77 | 0.58 | 0.82 |
| 340 | 0.561 | −0.872 | 0.561 | −0.667 | 0.562 | 0.732 | 0.77 | 0.58 | 0.82 |
| 300 | 0.561 | −0.875 | 0.561 | −0.667 | 0.561 | 0.730 | 0.77 | 0.58 | 0.83 |
| 260 | 0.562 | −0.876 | 0.562 | −0.667 | 0.562 | 0.732 | 0.77 | 0.58 | 0.83 |
| 225 | 0.560 | −0.873 | 0.560 | −0.667 | 0.560 | 0.730 | 0.77 | 0.58 | 0.83 |
| 195 | 0.560 | −0.874 | 0.560 | −0.667 | 0.560 | 0.728 | 0.76 | 0.57 | 0.83 |
| 170 | 0.561 | −0.875 | 0.561 | −0.667 | 0.561 | 0.729 | 0.76 | 0.57 | 0.83 |
| 145 | 0.560 | −0.877 | 0.560 | −0.667 | 0.560 | 0.729 | 0.76 | 0.57 | 0.83 |
| 125 | 0.559 | −0.876 | 0.559 | −0.667 | 0.559 | 0.728 | 0.76 | 0.57 | 0.83 |
| 105 | 0.558 | −0.875 | 0.558 | −0.667 | 0.558 | 0.730 | 0.76 | 0.57 | 0.83 |
| 90 | 0.558 | −0.875 | 0.558 | −0.667 | 0.558 | 0.729 | 0.77 | 0.57 | 0.83 |
| 75 | 0.557 | −0.875 | 0.557 | −0.667 | 0.557 | 0.729 | 0.77 | 0.57 | 0.83 |
| 62 | 0.557 | −0.875 | 0.557 | −0.667 | 0.557 | 0.729 | 0.77 | 0.57 | 0.83 |
| 50 | 0.557 | −0.875 | 0.557 | −0.667 | 0.557 | 0.729 | 0.77 | 0.57 | 0.83 |
| 40 | 0.557 | −0.874 | 0.557 | −0.667 | 0.557 | 0.729 | 0.76 | 0.57 | 0.83 |

The three sizes side by side, as 4×4×4 / 6×6×6 / 12×6×6 cells, with about 2610 / 232 / 78 kept sweeps at each temperature. A larger box whose energy stays above a smaller one's may have fallen out of equilibrium, and its entropy is then too high
| T (K) | Energy (meV/atom) | Heat capacity (k per shared site) | Strongest wave of Sr/Th |
| --- | --- | --- | --- |
| 40000 | 38.86 / 39.41 / 39.48 | 0.00 / 0.00 / 0.00 | 0.07 / 0.02 / 0.01 |
| 16000 | 36.30 / 36.57 / 36.59 | 0.01 / 0.01 / 0.01 | 0.07 / 0.03 / 0.01 |
| 9000 | 33.84 / 34.09 / 34.09 | 0.02 / 0.03 / 0.02 | 0.07 / 0.03 / 0.01 |
| 6000 | 31.88 / 31.96 / 31.99 | 0.04 / 0.04 / 0.04 | 0.07 / 0.03 / 0.01 |
| 4000 | 29.23 / 29.33 / 29.38 | 0.09 / 0.09 / 0.08 | 0.08 / 0.03 / 0.02 |
| 3000 | 26.76 / 26.84 / 26.80 | 0.17 / 0.17 / 0.17 | 0.09 / 0.04 / 0.02 |
| 2611 | 24.91 / 24.84 / 24.84 | 0.29 / 0.34 / 0.35 | 0.11 / 0.06 / 0.04 |
| 2511 | 24.30 / 23.91 / 24.03 | 0.35 / 0.49 / 0.42 | 0.13 / 0.08 / 0.05 |
| 2400 | 23.33 / 22.48 / 22.83 | 0.48 / 0.69 / 0.60 | 0.15 / 0.13 / 0.08 |
| 2310 | 22.32 / 20.73 / 21.07 | 0.61 / 0.87 / 0.81 | 0.18 / 0.20 / 0.15 |
| 2210 | 20.28 / 18.78 / 19.00 | 1.17 / 0.84 / 0.87 | 0.25 / 0.28 / 0.24 |
| 2109 | 16.98 / 17.01 / 16.99 | 1.81 / 0.83 / 0.71 | 0.39 / 0.35 / 0.33 |
| 2000 | 12.21 / 15.29 / 15.34 | 1.65 / 0.73 / 0.68 | 0.61 / 0.42 / 0.40 |
| 1908 | 9.38 / 13.49 / 13.99 | 1.21 / 0.63 / 0.56 | 0.72 / 0.50 / 0.46 |
| 1808 | 7.08 / 12.23 / 12.81 | 0.94 / 0.55 / 0.48 | 0.81 / 0.55 / 0.50 |
| 1700 | 5.10 / 10.97 / 11.59 | 0.68 / 0.43 / 0.42 | 0.89 / 0.60 / 0.55 |
| 1607 | 4.02 / 10.14 / 10.81 | 0.51 / 0.40 / 0.36 | 0.92 / 0.63 / 0.58 |
| 1450 | 2.52 / 8.98 / 9.61 | 0.26 / 0.31 / 0.29 | 0.97 / 0.67 / 0.62 |
| 1200 | 1.67 / 7.73 / 8.36 | 0.07 / 0.15 / 0.16 | 0.99 / 0.71 / 0.66 |
| 1050 | 1.54 / 7.19 / 7.85 | 0.03 / 0.10 / 0.12 | 1.00 / 0.73 / 0.69 |
| 900 | 1.49 / 6.86 / 7.47 | 0.00 / 0.08 / 0.07 | 1.00 / 0.73 / 0.69 |
| 780 | 1.49 / 6.68 / 7.25 | 0.00 / 0.06 / 0.08 | 1.00 / 0.74 / 0.70 |
| 680 | 1.49 / 6.53 / 7.09 | 0.00 / 0.05 / 0.05 | 1.00 / 0.74 / 0.71 |
| 600 | 1.49 / 6.45 / 7.00 | 0.00 / 0.05 / 0.04 | 1.00 / 0.75 / 0.71 |
| 520 | 1.49 / 6.34 / 6.89 | 0.00 / 0.04 / 0.03 | 1.00 / 0.76 / 0.72 |
| 450 | 1.49 / 6.28 / 6.82 | 0.00 / 0.03 / 0.04 | 1.00 / 0.76 / 0.73 |
| 390 | 1.49 / 6.23 / 6.74 | 0.00 / 0.04 / 0.03 | 1.00 / 0.76 / 0.73 |
| 340 | 1.49 / 6.12 / 6.70 | 0.00 / 0.03 / 0.03 | 1.00 / 0.77 / 0.73 |
| 300 | 1.49 / 6.09 / 6.66 | 0.00 / 0.03 / 0.02 | 1.00 / 0.76 / 0.73 |
| 260 | 1.49 / 6.06 / 6.62 | 0.00 / 0.02 / 0.02 | 1.00 / 0.76 / 0.73 |
| 225 | 1.49 / 6.01 / 6.59 | 0.00 / 0.03 / 0.01 | 1.00 / 0.77 / 0.73 |
| 195 | 1.49 / 5.98 / 6.56 | 0.00 / 0.01 / 0.01 | 1.00 / 0.77 / 0.73 |
| 170 | 1.49 / 5.94 / 6.55 | 0.00 / 0.01 / 0.01 | 1.00 / 0.77 / 0.73 |
| 145 | 1.49 / 5.92 / 6.53 | 0.00 / 0.00 / 0.01 | 1.00 / 0.77 / 0.73 |
| 125 | 1.49 / 5.92 / 6.52 | 0.00 / 0.00 / 0.00 | 1.00 / 0.77 / 0.73 |
| 105 | 1.49 / 5.91 / 6.52 | 0.00 / 0.00 / 0.00 | 1.00 / 0.77 / 0.73 |
| 90 | 1.49 / 5.91 / 6.51 | 0.00 / 0.00 / 0.00 | 1.00 / 0.77 / 0.73 |
| 75 | 1.49 / 5.90 / 6.51 | 0.00 / 0.00 / 0.00 | 1.00 / 0.77 / 0.73 |
| 62 | 1.49 / 5.90 / 6.50 | 0.00 / 0.00 / 0.01 | 1.00 / 0.77 / 0.73 |
| 50 | 1.49 / 5.89 / 6.50 | 0.00 / 0.00 / 0.00 | 1.00 / 0.77 / 0.73 |
| 40 | 1.49 / 5.89 / 6.49 | 0.00 / 0.00 / 0.01 | 1.00 / 0.77 / 0.73 |
